# A search for spin spirals for F3-3: K5Mn5Se3Br9

Its self-consistent runs. A gap that is reported also takes in k-points off these meshes
| Program | Functional | Cutoff (eV) | Cell | Å³/atom | k-points | Energy (eV) | Band edges on its mesh (eV) | Pressure (GPa) | Largest force (eV/Å) |
| --- | --- | --- | --- | --- | --- | --- | --- | --- | --- |
| Our DFT code | r2scan+rvv10 (spin) | 500 | K10Mn10Se6Br18 | 28.568 | 10 | −137619.38039 | 4.8279 6.8824 | −0.371 | 0.3337 |
| Our DFT code | r2scan+rvv10 (spin) | 500 | K10Mn10Se6Br18 | 28.568 | 10 | −137619.30144 | 4.9429 6.8751 | −0.328 | 0.3604 |
| Our DFT code | r2scan+rvv10 (spin) | 500 | K10Mn10Se6Br18 | 28.568 | 10 | −137619.18383 | 5.0864 6.8858 | −0.247 | 0.3024 |
| Our DFT code | r2scan+rvv10 (spin) | 500 | K10Mn10Se6Br18 | 28.568 | 10 | −137619.36914 | 4.8510 7.0487 | −0.363 | 0.4065 |
| Our DFT code | r2scan+rvv10 (spin) | 500 | K10Mn10Se6Br18 | 28.568 | 10 | −137619.18814 | 5.0784 7.0594 | −0.258 | 0.3782 |
| Our DFT code | r2scan+rvv10 (spin) | 500 | K10Mn10Se6Br18 | 28.568 | 10 | −137619.22418 | 5.0618 7.0503 | −0.285 | 0.3788 |
| Our DFT code | r2scan+rvv10 (spin) | 500 | K10Mn10Se6Br18 | 28.568 | 10 | −137619.33807 | 4.8254 6.8854 | −0.348 | 0.2786 |
| Our DFT code | r2scan+rvv10 (spin) | 500 | K10Mn10Se6Br18 | 28.568 | 10 | −137619.25495 | 4.9990 7.0415 | −0.304 | 0.2649 |
| Our DFT code | r2scan+rvv10 (spin) | 500 | K10Mn10Se6Br18 | 28.568 | 10 | −137619.16897 | 5.0804 6.8757 | −0.242 | 0.2559 |
| Our DFT code | r2scan+rvv10 (spin) | 500 | K10Mn10Se6Br18 | 28.568 | 10 | −137619.25690 | 5.0358 7.0468 | −0.298 | 0.3179 |
| Our DFT code | r2scan+rvv10 (spin) | 500 | K10Mn10Se6Br18 | 28.568 | 10 | −137619.29690 | 5.0425 6.8850 | −0.322 | 0.3133 |
| Our DFT code | r2scan+rvv10 (spin) | 500 | K10Mn10Se6Br18 | 28.568 | 10 | −137619.09486 | 5.0599 7.0217 | −0.205 | 0.2060 |
| Our DFT code | r2scan+rvv10 (spin) | 500 | K10Mn10Se6Br18 | 28.568 | 10 | −137619.26489 | 4.8231 7.0383 | −0.309 | 0.2159 |
| Our DFT code | r2scan+rvv10 (spin) | 500 | K10Mn10Se6Br18 | 28.568 | 10 | −137619.30414 | 4.9982 7.0702 | −0.332 | 0.3927 |
| Our DFT code | r2scan+rvv10 (spin) | 500 | K10Mn10Se6Br18 | 28.568 | 10 | −137619.25943 | 5.1000 6.8928 | −0.298 | 0.3735 |
| Our DFT code | r2scan+rvv10 (spin) | 500 | K10Mn10Se6Br18 | 28.568 | 10 | −137619.15079 | 5.1035 7.0521 | −0.238 | 0.2548 |
| Our DFT code | r2scan+rvv10 (spin) | 500 | K10Mn10Se6Br18 | 28.568 | 10 | −137618.90552 | 5.1711 6.8626 | −0.049 | 0.0246 |
